# Phonons of ZnBr2 in DFT: ZnCr2CuI2Br8

Calculated with VASP (r²SCAN+rVV10) and phonopy.

## The displacements

| Run | Atom | Displacement (Å) | Energy above the undisplaced cell (meV) | Restoring force over displacement (eV/Å²) | Electronic steps |
| --- | --- | --- | --- | --- | --- |
| 1 | Zn 1 | −0.0097 −0.0097 −0.0145 | 1.36 | 6.805 | 13 |
| 2 | Br 17 | −0.0097 −0.0097 −0.0145 | 0.71 | 5.493 | 12 |
| 3 | Br 17 | 0.0097 0.0097 0.0145 | 1.43 | 5.266 | 13 |
| 4 | Zn 1 | 0.0097 0.0097 0.0145 | 1.36 | 6.806 | 13 |

## The run that the report quotes

```
DAV:   7    -0.602261426664E+03    0.69853E-05   -0.18137E-03   744   0.710E-01    0.427E-02
DAV:   8    -0.602261352310E+03    0.74353E-04   -0.98392E-04   720   0.539E-01    0.151E-02
DAV:   9    -0.602261329075E+03    0.23235E-04   -0.16923E-04   760   0.195E-01    0.114E-02
DAV:  10    -0.602261308313E+03    0.20762E-04   -0.22175E-05   584   0.831E-02    0.577E-03
DAV:  11    -0.602261292305E+03    0.16008E-04   -0.91660E-06   472   0.553E-02    0.141E-03
DAV:  12    -0.602261294949E+03   -0.26447E-05   -0.43114E-06   424   0.294E-02    0.101E-03
DAV:  13    -0.602261294301E+03    0.64864E-06   -0.10883E-06   336   0.173E-02
   1 F= -.60226129E+03 E0= -.60226129E+03  d E =-.919275E-18
```

```
  FREE ENERGIE OF THE ION-ELECTRON SYSTEM (eV)
  ---------------------------------------------------
  free  energy   TOTEN  =      -602.26129430 eV

  energy  without entropy=     -602.26129430  energy(sigma->0) =     -602.26129430
 POSITION                                       TOTAL-FORCE (eV/Angst)
 -----------------------------------------------------------------------------------
     -7.67408     -7.67408    -11.41235        -0.062931     -0.055875     -0.107940
    -11.52574      0.00000      0.00000         0.014585     -0.000574     -0.013016
     -7.68383      0.00000      0.00000         0.001874      0.001866     -0.004432
     -3.84191      0.00000      0.00000         0.001964     -0.000577     -0.004517
     -7.68383     -3.84191      0.00000        -0.000614      0.001938     -0.004631
     -3.84191     -3.84191      0.00000         0.003424      0.003388     -0.000430
     -7.68383      3.84191      0.00000        -0.000606      0.014490     -0.013055
     -3.84191      3.84191      0.00000        -0.001782     -0.001817     -0.000420
     -5.76287     -5.76287     -5.71342         0.000398     -0.000626      0.001902
     -9.60478      1.92096     -5.71342         0.001097      0.001074      0.001244
     -5.76287      1.92096     -5.71342         0.000347      0.000805      0.000913
     -1.92096      1.92096     -5.71342        -0.001886     -0.001888      0.001251
     -5.76287     -1.92096     -5.71342         0.000599      0.000589      0.000574
     -1.92096     -1.92096     -5.71342        -0.000632      0.000395      0.001953
     -5.76287      5.76287     -5.71342        -0.000845     -0.000852      0.002604
     -9.60478     -1.92096     -5.71342         0.000840      0.000334      0.000936
    -13.44670      0.00000     -9.95636         0.054359      0.000330      0.039841
     -9.60478     -0.00000     -9.95636        -0.005191     -0.000248     -0.016095
     -5.76287      0.00000     -9.95636         0.000377     -0.000262     -0.016506
     -1.92096      0.00000     -9.95636        -0.002486      0.000634     -0.008571
     -5.76287     -3.84191     -9.95636        -0.000658     -0.001056     -0.016125
     -9.60478      3.84191     -9.95636        -0.003203     -0.001647     -0.015441
     -5.76287      3.84191     -9.95636         0.003305     -0.000386     -0.014809
     -9.60478     -3.84191     -9.95636         0.000392      0.000169     -0.016937
     -7.68383     -5.76287     -7.18391         0.000713      0.000371      0.016582
    -11.52574      1.92096     -7.18391        -0.000833      0.000048      0.016451
     -7.68383      1.92096     -7.18391        -0.000433     -0.000173      0.017147
     -3.84191      1.92096     -7.18391         0.000219      0.000121      0.017288
     -7.68383     -1.92096     -7.18391        -0.000292     -0.000085      0.017297
     -3.84191     -1.92096     -7.18391        -0.000556     -0.000183      0.017208
     -7.68383      5.76287     -7.18391         0.000925     -0.000256      0.016592
    -11.52574     -1.92096     -7.18391        -0.000442     -0.000144      0.016393
     -7.68383     -5.76287     -1.47049         0.000673     -0.003447      0.027465
    -11.52574      1.92096     -1.47049        -0.001460     -0.003222      0.019699
     -7.68383      1.92096     -1.47049        -0.000303     -0.005238      0.019011
     -3.84191      1.92096     -1.47049         0.000086      0.000826      0.018336
     -7.68383     -1.92096     -1.47049        -0.000276      0.000497      0.018587
     -3.84191     -1.92096     -1.47049        -0.001083     -0.000748      0.018826
     -7.68383      5.76287     -1.47049         0.000958      0.049320      0.071438
    -11.52574     -1.92096     -1.47049        -0.000342      0.002915      0.020339
    -13.44670      0.00000     -4.24293        -0.000156      0.000473     -0.018782
     -9.60478     -0.00000     -4.24293        -0.000099     -0.000419     -0.017940
     -5.76287      0.00000     -4.24293        -0.000227     -0.000544     -0.017982
     -1.92096      0.00000     -4.24293         0.000349      0.000636     -0.018754
     -5.76287     -3.84191     -4.24293        -0.000185     -0.000321     -0.018115
     -9.60478      3.84191     -4.24293         0.000111     -0.000828     -0.018660
     -5.76287      3.84191     -4.24293        -0.000174      0.000025     -0.018850
     -9.60478     -3.84191     -4.24293         0.000098      0.000172     -0.017870
 -----------------------------------------------------------------------------------
    total drift:                                0.001337      0.001873     -0.000926
```

## Frequencies at the wave vectors that the supercell holds, in THz

(0.000, 0.500, 0.000): 1.06 1.06 1.26 1.26 1.52 1.52 2.07 2.07 3.21 3.21 5.20 5.20 5.65 5.65 6.45 6.45 6.82 6.82

(−0.250, −0.250, 0.000): 1.12 1.26 1.72 1.80 1.92 2.04 2.40 2.54 2.72 2.76 4.85 4.91 6.06 6.08 6.43 6.46 6.67 6.76

(0.500, 0.500, 0.000): 1.93 1.93 2.21 2.21 2.60 2.60 2.63 2.63 2.86 2.86 5.58 5.58 6.22 6.22 6.31 6.31 6.39 6.39

Further known sources of error: the mesh of k-points or wave vectors.
